# Phonons of Cu2Se in DFT: Rb3Cu2SeBr3

Calculated with VASP (r²SCAN+rVV10) and phonopy.

## The displacements

| Run | Atom | Displacement (Å) | Energy above the undisplaced cell (meV) | Restoring force over displacement (eV/Å²) | Electronic steps |
| --- | --- | --- | --- | --- | --- |
| 1 | Cu 1 | −0.0141 −0.0141 0.0000 | 0.80 | 4.275 | 16 |
| 2 | Cu 1 | −0.0141 0.0141 0.0000 | 0.99 | 5.448 | 14 |
| 3 | Cu 1 | −0.0125 0.0000 −0.0156 | 0.68 | 3.666 | 14 |
| 4 | Se 65 | −0.0125 0.0000 −0.0156 | 1.85 | 9.212 | 15 |
| 5 | Se 65 | −0.0141 −0.0141 0.0000 | 1.88 | 10.052 | 14 |
| 6 | Cu 1 | 0.0141 0.0141 0.0000 | 0.63 | 4.251 | 16 |
| 7 | Cu 1 | 0.0141 −0.0141 0.0000 | 0.99 | 5.787 | 14 |
| 8 | Cu 1 | 0.0125 0.0000 0.0156 | 0.54 | 3.647 | 16 |
| 9 | Se 65 | 0.0125 0.0000 0.0156 | 1.61 | 9.399 | 13 |
| 10 | Se 65 | 0.0141 0.0141 0.0000 | 1.88 | 10.086 | 13 |

## The run that the report quotes

```
DAV:   7    -0.113670462677E+04   -0.19237E-03   -0.63093E-03 11120   0.422E-01    0.208E-01
DAV:   8    -0.113670475206E+04   -0.12529E-03   -0.33347E-03 14240   0.189E-01    0.136E-01
DAV:   9    -0.113670475172E+04    0.33567E-06   -0.50944E-04 10888   0.155E-01    0.599E-02
DAV:  10    -0.113670476668E+04   -0.14961E-04   -0.16651E-04 12872   0.552E-02    0.408E-02
DAV:  11    -0.113670477135E+04   -0.46693E-05   -0.25570E-05  9288   0.247E-02    0.350E-02
DAV:  12    -0.113670476767E+04    0.36838E-05   -0.13666E-05  7664   0.199E-02    0.166E-02
DAV:  13    -0.113670476633E+04    0.13326E-05   -0.40308E-06  5032   0.105E-02
   1 F= -.11367048E+04 E0= -.11367048E+04  d E =-.324225E-19
```

```
  FREE ENERGIE OF THE ION-ELECTRON SYSTEM (eV)
  ---------------------------------------------------
  free  energy   TOTEN  =     -1136.70476633 eV

  energy  without entropy=    -1136.70476633  energy(sigma->0) =    -1136.70476633
 POSITION                                       TOTAL-FORCE (eV/Angst)
 -----------------------------------------------------------------------------------
    -16.57389     -6.10199     -7.08600         0.004269      0.001206      0.001821
    -12.31422     -6.10199     -7.08600         0.003749      0.002038      0.001565
    -16.57389      2.41735     -7.08600         0.003946      0.001615      0.001385
    -12.31422      2.41735     -7.08600         0.003919      0.001906      0.001545
    -16.57389     -1.84232     -7.08600         0.003801      0.001732      0.001294
    -12.31422     -1.84232     -7.08600         0.003969      0.001687      0.001745
     -8.05455     -1.84232     -7.08600         0.003563      0.001653      0.001701
    -20.83356     -1.84232     -7.08600         0.004170      0.002031      0.001519
     -6.85429      0.28751     -6.17113        -0.001515      0.004707      0.002075
    -19.63330      0.28751     -6.17113        -0.001527      0.003896     -0.000740
    -15.37363      0.28751     -6.17113        -0.001486      0.003725     -0.000930
    -11.11396      0.28751     -6.17113        -0.001880      0.004194     -0.000917
    -15.37363     -3.97216     -6.17113        -0.001087      0.003115      0.000960
    -11.11396     -3.97216     -6.17113        -0.001477      0.004030     -0.000915
    -15.37363      4.54718     -6.17113        -0.001523      0.003865     -0.000994
    -11.11396      4.54718     -6.17113        -0.003610      0.004705     -0.001924
    -21.58586      2.59462     -9.73742        -0.004356      0.002502      0.001785
    -17.32619      2.59462     -9.73742        -0.004693      0.002522      0.002454
    -13.06652      2.59462     -9.73742        -0.003280      0.002696      0.005696
    -17.32619     -5.92472     -9.73742        -0.004187      0.002588      0.001682
    -13.06652     -1.66505     -9.73742        -0.004555      0.002850      0.001135
    -17.32619      6.85429     -9.73742        -0.003986      0.001603      0.001126
    -21.58586     -1.66505     -9.73742        -0.003760      0.001965      0.001643
    -17.32619     -1.66505     -9.73742        -0.003929      0.002745      0.001709
     -4.72446      1.84232     -1.78315         0.065263     -0.028155      0.024724
     -8.98413     -6.67702     -1.78315         0.000073     -0.004354     -0.001695
    -13.24380      1.84232     -1.78315        -0.000264     -0.004925     -0.001227
     -8.98413      1.84232     -1.78315         0.013725     -0.001285     -0.009199
    -13.24380     -2.41735     -1.78315         0.001063     -0.002842     -0.001163
     -8.98413     -2.41735     -1.78315         0.000305     -0.004448     -0.001644
     -4.72446     -2.41735     -1.78315         0.000145     -0.004075     -0.001493
     -8.98413      6.10199     -1.78315         0.000734     -0.004554     -0.001356
    -15.19636     -4.72446     -8.82255        -0.004712     -0.000672      0.000686
    -19.45603      3.79488     -8.82255        -0.004724     -0.000883      0.000658
    -15.19636      3.79488     -8.82255        -0.004654     -0.000434      0.001369
    -10.93669      3.79488     -8.82255        -0.004532     -0.001045      0.000981
    -15.19636     -0.46479     -8.82255        -0.004727     -0.000717      0.000290
    -10.93669     -0.46479     -8.82255        -0.004996     -0.000513      0.000136
    -15.19636      8.05455     -8.82255        -0.004461     -0.000709      0.000808
    -19.45603     -0.46479     -8.82255        -0.004546     -0.000401      0.000983
     -5.92472      3.97216     -0.86828         0.023279      0.022222      0.026901
    -10.18439     -4.54718     -0.86828         0.005817     -0.000700     -0.003646
     -5.92472     -4.54718     -0.86828         0.005794     -0.000943     -0.003887
    -10.18439      3.97216     -0.86828         0.006431     -0.001045     -0.003970
    -14.44406     -0.28751     -0.86828         0.005732     -0.001012     -0.003489
    -10.18439     -0.28751     -0.86828         0.005727     -0.001694     -0.003594
     -5.92472     -0.28751     -0.86828         0.005524     -0.003787     -0.002561
     -1.66505     -0.28751     -0.86828         0.006005     -0.000955     -0.003468
     -8.23183      1.66505     -4.43457         0.020070      0.015929      0.034144
    -12.49150     -6.85429     -4.43457        -0.000297     -0.005537      0.001610
    -16.75117      1.66505     -4.43457        -0.000049     -0.005469      0.002604
    -12.49150      1.66505     -4.43457        -0.000106     -0.005521      0.002556
    -16.75117     -2.59462     -4.43457         0.000845     -0.006323      0.003106
    -12.49150     -2.59462     -4.43457         0.000040     -0.005273      0.002492
     -8.23183     -2.59462     -4.43457        -0.000071     -0.005599      0.002596
    -12.49150      5.92472     -4.43457         0.000088     -0.005561      0.003068
     -6.10199      0.46479     -3.51970        -0.000743      0.006393     -0.000742
    -18.88100      0.46479     -3.51970         0.001044      0.003706     -0.000443
    -14.62133      0.46479     -3.51970         0.000696      0.003414     -0.000307
    -10.36166      0.46479     -3.51970         0.003400      0.004865     -0.000141
    -14.62133     -3.79488     -3.51970        -0.000220     -0.001638      0.000670
    -10.36166     -3.79488     -3.51970         0.000766      0.003672     -0.000394
    -14.62133      4.72446     -3.51970         0.000822      0.003562     -0.000282
    -10.36166      4.72446     -3.51970         0.001187      0.003962      0.000090
     -6.80083      2.55368     -2.63583        -0.134390     -0.030067     -0.124942
    -11.07302     -5.96566     -2.65142         0.013796     -0.011354      0.000385
    -15.33269      2.55368     -2.65142         0.010594     -0.010149     -0.000199
    -11.07302      2.55368     -2.65142         0.015458     -0.009989     -0.001137
    -15.33269     -1.70599     -2.65142         0.009901     -0.009507     -0.001142
    -11.07302     -1.70599     -2.65142         0.010203     -0.010340      0.000246
     -6.81335     -1.70599     -2.65142         0.008979     -0.010881     -0.000503
    -11.07302      6.81335     -2.65142         0.010053     -0.010679     -0.000307
     -8.09549     -8.09549      0.00000        -0.010332     -0.010078      0.000122
    -12.35516      0.42385      0.00000        -0.010082     -0.010460      0.000240
     -8.09549      0.42385      0.00000        -0.012393     -0.014402      0.003595
     -3.83582      0.42385      0.00000        -0.006559     -0.012697      0.003068
     -8.09549     -3.83582      0.00000        -0.010397     -0.010377      0.000089
     -3.83582     -3.83582      0.00000        -0.009983     -0.010182      0.000168
     -8.09549      4.68352      0.00000        -0.013985     -0.003522      0.004759
    -12.35516     -3.83582      0.00000        -0.008080     -0.003368      0.004562
    -13.20286     -4.68352     -5.30285         0.008538      0.008819      0.000346
     -8.94319     -4.68352     -5.30285         0.010101      0.010095      0.000146
    -13.20286      3.83582     -5.30285         0.010446      0.009799      0.000496
     -8.94319      3.83582     -5.30285         0.025297      0.001712      0.013660
    -13.20286     -0.42385     -5.30285         0.010081      0.010184      0.000078
     -8.94319     -0.42385     -5.30285         0.015914      0.010747      0.004024
     -4.68352     -0.42385     -5.30285         0.009487      0.010335     -0.001173
    -17.46253     -0.42385     -5.30285         0.009958      0.010610     -0.000021
    -14.48500     -6.81335     -7.95427        -0.010257      0.010437     -0.000618
    -18.74467      1.70599     -7.95427        -0.010492      0.010422     -0.000058
    -14.48500      1.70599     -7.95427        -0.010249      0.010627     -0.000672
    -10.22533      1.70599     -7.95427        -0.010005      0.010467      0.000284
    -14.48500     -2.55368     -7.95427        -0.010544      0.010357      0.000271
    -10.22533     -2.55368     -7.95427        -0.010430      0.011498      0.000740
    -14.48500      5.96566     -7.95427        -0.010945      0.010384     -0.000039
    -18.74467     -2.55368     -7.95427        -0.009689      0.009331      0.001339
 -----------------------------------------------------------------------------------
    total drift:                                0.001768     -0.000784     -0.000173
```

## Frequencies at the wave vectors that the supercell holds, in THz

(−0.250, 0.250, 0.500): 1.51 1.51 1.70 1.70 1.95 1.95 2.46 2.46 2.72 2.72 2.93 2.93 3.11 3.11 3.53 3.53 3.67 3.67 4.13 4.13 4.37 4.37 4.66 4.66 5.14 5.14 5.36 5.36 6.44 6.44 6.95 6.95 7.21 7.21 7.41 7.41

(0.500, 0.000, 0.000): 1.54 1.54 1.72 1.72 2.00 2.00 2.15 2.15 2.63 2.63 3.03 3.03 3.17 3.17 3.41 3.41 3.77 3.77 4.14 4.14 4.53 4.53 4.61 4.61 5.16 5.16 5.63 5.63 6.25 6.25 6.91 6.91 7.12 7.12 7.44 7.44

(0.500, 0.500, 0.000): 1.66 1.66 2.11 2.11 2.37 2.37 2.55 2.55 2.60 2.60 2.79 2.79 3.21 3.21 3.31 3.31 3.89 3.89 3.98 3.98 4.72 4.72 4.73 4.73 5.79 5.79 5.81 5.81 6.43 6.43 6.72 6.72 7.01 7.01 7.20 7.20

Further known sources of error: the form of the fit or interpolation.
